# Phonons of Re in DFT: Ho2Re3H18

Calculated with VASP (r²SCAN+rVV10) and phonopy.

## The displacements

| Run | Atom | Displacement (Å) | Energy above the undisplaced cell (meV) | Restoring force over displacement (eV/Å²) | Electronic steps |
| --- | --- | --- | --- | --- | --- |
| 1 | Re 1 | −0.0105 0.0000 −0.0170 | 2.71 | 13.350 | 22 |
| 2 | Re 1 | 0.0105 0.0000 0.0170 | 2.72 | 13.346 | 18 |

## The run that the report quotes

```
DAV:  16    -0.258562047789E+04   -0.62105E-05   -0.12351E-04 27660   0.257E-02    0.958E-02
DAV:  17    -0.258562047605E+04    0.18454E-05   -0.28269E-05 24500   0.132E-02    0.817E-02
DAV:  18    -0.258562047296E+04    0.30904E-05   -0.39997E-06 15900   0.489E-03    0.695E-02
DAV:  19    -0.258562047029E+04    0.26738E-05   -0.94762E-07 12200   0.240E-03    0.608E-02
DAV:  20    -0.258562047213E+04   -0.18412E-05   -0.17126E-06 12470   0.321E-03    0.442E-02
DAV:  21    -0.258562047829E+04   -0.61671E-05   -0.12167E-06 11870   0.281E-03    0.187E-02
DAV:  22    -0.258562047751E+04    0.78027E-06   -0.93459E-07 11810   0.262E-03
   1 F= -.25856205E+04 E0= -.25855266E+04  d E =-.187680E+00
```

```
  FREE ENERGIE OF THE ION-ELECTRON SYSTEM (eV)
  ---------------------------------------------------
  free  energy   TOTEN  =     -2585.62047751 eV

  energy  without entropy=    -2585.43279795  energy(sigma->0) =    -2585.52663773
 POSITION                                       TOTAL-FORCE (eV/Angst)
 -----------------------------------------------------------------------------------
    -13.79179     -3.18264     -7.79086         0.161009      0.003163      0.214309
    -11.02500     -3.18264     -7.77387        -0.041008     -0.006970      0.001026
    -16.53750      1.59132     -7.77387        -0.001716      0.004553     -0.011029
    -13.78125      1.59132     -7.77387         0.006406      0.002784     -0.001905
    -11.02500      1.59132     -7.77387        -0.001851      0.000715     -0.011162
     -8.26875      1.59132     -7.77387        -0.043117      0.012203      0.001752
    -15.15938     -0.79566     -7.77387        -0.006634      0.013712      0.000780
    -12.40312     -0.79566     -7.77387        -0.006475     -0.007324      0.000457
     -9.64688     -0.79566     -7.77387        -0.001843     -0.000905     -0.003990
     -6.89062     -0.79566     -7.77387        -0.007514     -0.026681      0.001210
    -12.40312      3.97831     -7.77387        -0.006902      0.030980      0.000846
    -17.91563     -0.79566     -7.77387        -0.001642      0.006179     -0.003859
     -5.51250      1.59132     -3.33166        -0.001350      0.003216      0.004340
    -11.02500     -3.18264     -3.33166        -0.010628      0.002875     -0.034197
     -8.26875     -3.18264     -3.33166        -0.001522      0.002013      0.002619
    -13.78125      1.59132     -3.33166         0.002522      0.004464     -0.010140
    -11.02500      1.59132     -3.33166         0.001541      0.002691     -0.000487
     -8.26875      1.59132     -3.33166         0.002606      0.000904     -0.010118
    -15.15938     -0.79566     -3.33166         0.005008     -0.002829     -0.027616
    -12.40313     -0.79566     -3.33166        -0.004323     -0.000463     -0.012963
     -9.64687     -0.79566     -3.33166        -0.004688      0.005664     -0.013398
     -6.89063     -0.79566     -3.33166         0.005225      0.008015     -0.027673
     -4.13438     -0.79566     -3.33166         0.001007      0.010507     -0.016305
     -9.64687      3.97831     -3.33166         0.000997     -0.005412     -0.016959
    -12.40313     -3.97831     -5.55276        -0.027099      0.012916     -0.031184
    -17.91563      0.79566     -5.55276        -0.005592     -0.005264     -0.000689
    -15.15937      0.79566     -5.55276         0.003670     -0.005521      0.005485
    -12.40313      0.79566     -5.55276        -0.004276     -0.005106     -0.002162
     -9.64688      0.79566     -5.55276         0.003892     -0.005719      0.002923
     -6.89062      0.79566     -5.55276         0.019856      0.009450     -0.002088
    -13.78125     -1.59132     -5.55276        -0.000453     -0.028989     -0.017734
    -11.02500     -1.59132     -5.55276        -0.001393     -0.003665      0.013852
     -8.26875     -1.59132     -5.55276        -0.001867      0.002558      0.001116
    -13.78125      3.18264     -5.55276        -0.003358     -0.004252      0.012662
    -11.02500      3.18264     -5.55276        -0.002253      0.002556     -0.000420
    -16.53750     -1.59132     -5.55276        -0.003311     -0.000429      0.012252
     -4.13437      0.79566     -1.11055        -0.006107     -0.000195     -0.001621
     -9.64688     -3.97831     -1.11055        -0.029109     -0.020172     -0.034946
    -15.15938      0.79566     -1.11055         0.021470     -0.015122     -0.003563
    -12.40312      0.79566     -1.11055         0.003643      0.000388      0.002177
     -9.64688      0.79566     -1.11055        -0.004158     -0.000137     -0.002798
     -6.89063      0.79566     -1.11055         0.003743      0.000565      0.004577
    -13.78125     -1.59132     -1.11055        -0.001910     -0.007932      0.000390
    -11.02500     -1.59132     -1.11055        -0.001624     -0.001451      0.012801
     -8.26875     -1.59132     -1.11055         0.000464      0.025622     -0.019259
     -5.51250     -1.59132     -1.11055        -0.003287     -0.004987      0.011760
    -11.02500      3.18264     -1.11055        -0.002618     -0.008066     -0.001263
     -8.26875      3.18264     -1.11055        -0.003432     -0.001100      0.012196
 -----------------------------------------------------------------------------------
    total drift:                                0.000086      0.000023     -0.000026
```

## Frequencies at the wave vectors that the supercell holds, in THz

(0.000, 0.000, 0.500): 2.55 2.55 2.55 2.55 5.19 5.19

(−0.167, −0.167, 0.167): 2.92 2.92 3.57 4.57 5.06 5.21

(−0.333, −0.333, 0.333): 2.93 2.93 4.61 4.79 6.13 6.13

(−0.167, −0.167, −0.333): 2.95 3.26 3.68 4.31 5.36 5.47

(0.500, 0.000, 0.500): 2.97 2.97 3.91 3.91 5.86 5.86

(0.000, 0.500, −0.000): 3.27 3.47 3.64 5.31 5.85 6.10

(−0.333, −0.333, −0.167): 4.22 4.28 4.28 4.75 6.03 6.03
